# Self-consistent phonons for S2: LuGa2W3

Its self-consistent runs, the preliminary ones and those for corrections included. Energies and band edges depend on the cutoff and k-points, and different programs and functionals share no zero
| Program | Functional | Cutoff (eV) | Cell | Å³/atom | k-points | Energy (eV) | Pressure (GPa) | Largest force (eV/Å) |
| --- | --- | --- | --- | --- | --- | --- | --- | --- |
| Our DFT code | r2scan+rvv10 | 500 | Lu4W12Ga8 | 17.096 | 9 | −214016.53439 | −0.156 | 0.1314 |
| Our DFT code | r2scan+rvv10 | 500 | Lu4W12Ga8 | 17.077 | 34 | −214016.52769 | −0.002 | 0.0028 |
| Our DFT code | r2scan+rvv10 | 500 | Lu4W12Ga8 | 17.077 | 68 | −214016.52070 | 0.008 | 0.0282 |
| Our DFT code | r2scan+rvv10 | 500 | Lu4W12Ga8 | 17.077 | 32 | −214016.52551 | −0.012 | 0.0526 |
| Our DFT code | r2scan+rvv10 | 500 | Lu16W48Ga32 | 17.443 | 8 | −856053.95506 | −0.556 | 3.1797 |
| Our DFT code | r2scan+rvv10 | 500 | Lu16W48Ga32 | 17.443 | 8 | −856054.69734 | −0.231 | 4.5493 |
| Our DFT code | r2scan+rvv10 | 500 | Lu16W48Ga32 | 17.443 | 8 | −856053.49852 | −0.339 | 4.3414 |
| Our DFT code | r2scan+rvv10 | 500 | Lu16W48Ga32 | 17.443 | 8 | −856053.77208 | −0.733 | 4.1322 |
| Our DFT code | r2scan+rvv10 | 500 | Lu16W48Ga32 | 17.443 | 8 | −856055.99883 | −1.137 | 3.2007 |
| Our DFT code | r2scan+rvv10 | 500 | Lu16W48Ga32 | 17.443 | 8 | −856053.52169 | −0.206 | 4.0769 |
| Our DFT code | r2scan+rvv10 | 500 | Lu16W48Ga32 | 17.443 | 8 | −856053.62313 | −0.590 | 4.1687 |
| Our DFT code | r2scan+rvv10 | 500 | Lu16W48Ga32 | 17.443 | 8 | −856053.90912 | −0.639 | 3.6034 |
| Our DFT code | r2scan+rvv10 | 500 | Lu16W48Ga32 | 17.443 | 8 | −856052.37835 | −0.691 | 3.5133 |
| Our DFT code | r2scan+rvv10 | 500 | Lu16W48Ga32 | 17.443 | 8 | −856052.98964 | −0.786 | 4.5789 |
| Our DFT code | r2scan+rvv10 | 500 | Lu16W48Ga32 | 17.443 | 8 | −856052.66007 | −0.633 | 5.2159 |
| Our DFT code | r2scan+rvv10 | 500 | Lu16W48Ga32 | 17.443 | 8 | −856054.28533 | −0.076 | 4.3836 |
| Our DFT code | r2scan+rvv10 | 500 | Lu16W48Ga32 | 17.443 | 8 | −856052.89581 | 0.103 | 5.6433 |
| Our DFT code | r2scan+rvv10 | 500 | Lu16W48Ga32 | 17.443 | 8 | −856055.08418 | −1.637 | 4.2311 |
